# Excerpts of the DFT runs: GdMnSbO5

Calculated with VASP (r²SCAN+rVV10).

The nominal charges in GdMnSbO5 are Gd +3, Mn +2, Sb +5 and O -2.

VASP, the last line of OSZICAR for every state that had DFT:
polymorph S2, state S2, 32 atoms: 1 F= -.52064253E+03 E0= -.52064253E+03  d E =-.356312E-10  mag=    48.0000
    E0 / atoms = -520.64253 / 32 = -16.27008 eV
polymorph S3, state S3, 32 atoms: 1 F= -.52062011E+03 E0= -.52062011E+03  d E =-.429790E-06  mag=    48.0000
    E0 / atoms = -520.62011 / 32 = -16.26938 eV
polymorph F2, state F2-1, 32 atoms: 1 F= -.52057001E+03 E0= -.52057001E+03  d E =-.593062E-15  mag=    48.0000
    E0 / atoms = -520.57001 / 32 = -16.26781 eV
polymorph S125, state S125, 32 atoms: 1 F= -.51960943E+03 E0= -.51960943E+03  d E =-.366066E-10  mag=    48.0000
    E0 / atoms = -519.60943 / 32 = -16.23779 eV
polymorph S2, state F1-SQS, 64 atoms: 1 F= -.10382501E+04 E0= -.10382501E+04  d E =-.452358E-18  mag=    96.0000
    E0 / atoms = -1038.25010 / 64 = -16.22266 eV

VASP's OSZICAR for state S2:
CGA:   3    -0.519938502100E+03   -0.41770E+00   -0.41834E+00  2688   0.650E+01   0.457E-01
CGA:   4    -0.520147603057E+03   -0.20910E+00   -0.20927E+00  2688   0.205E+01   0.118E-01
CGA:   5    -0.520245902254E+03   -0.98299E-01   -0.98628E-01  2688   0.249E+01   0.285E-03
CGA:   6    -0.520381641196E+03   -0.13574E+00   -0.13740E+00  2688   0.294E+01  -0.298E-03
CGA:   7    -0.520473568132E+03   -0.91927E-01   -0.91942E-01  2688   0.114E+01   0.122E-02
CGA:   8    -0.520514004702E+03   -0.40437E-01   -0.40448E-01  2688   0.392E+00   0.790E-02
CGA:   9    -0.520533483196E+03   -0.19478E-01   -0.19485E-01  2688   0.364E+00   0.143E-03
CGA:  10    -0.520553342760E+03   -0.19860E-01   -0.19730E-01  2688   0.477E+00  -0.184E-02
CGA:  11    -0.520578942848E+03   -0.25600E-01   -0.25485E-01  2688   0.369E+00  -0.628E-03
CGA:  12    -0.520591267783E+03   -0.12325E-01   -0.12322E-01  2688   0.161E+00   0.550E-03
CGA:  13    -0.520596274306E+03   -0.50065E-02   -0.49821E-02  2688   0.711E-01  -0.344E-03
CGA:  14    -0.520598565732E+03   -0.22914E-02   -0.22736E-02  2688   0.490E-01  -0.322E-03
CGA:  15    -0.520600762173E+03   -0.21964E-02   -0.21986E-02  2688   0.807E-01   0.544E-04
CGA:  16    -0.520603825920E+03   -0.30637E-02   -0.30858E-02  2688   0.760E-01   0.544E-03
CGA:  17    -0.520606656675E+03   -0.28308E-02   -0.28547E-02  2688   0.820E-01   0.638E-03
CGA:  18    -0.520609468672E+03   -0.28120E-02   -0.28294E-02  2688   0.547E-01   0.467E-03
CGA:  19    -0.520611378090E+03   -0.19094E-02   -0.19118E-02  2688   0.397E-01   0.639E-04
CGA:  20    -0.520612778714E+03   -0.14006E-02   -0.13989E-02  2688   0.246E-01  -0.693E-04
CGA:  21    -0.520613705902E+03   -0.92719E-03   -0.92855E-03  2688   0.220E-01   0.561E-04
CGA:  22    -0.520614938387E+03   -0.12325E-02   -0.12330E-02  2688   0.258E-01   0.240E-03
CGA:  23    -0.520616189141E+03   -0.12508E-02   -0.12531E-02  2688   0.280E-01   0.236E-03
CGA:  24    -0.520617999908E+03   -0.18108E-02   -0.18100E-02  2688   0.359E-01   0.979E-04
CGA:  25    -0.520619896554E+03   -0.18966E-02   -0.18956E-02  2688   0.313E-01  -0.224E-03
CGA:  26    -0.520621680878E+03   -0.17843E-02   -0.17844E-02  2688   0.281E-01  -0.382E-03
CGA:  27    -0.520623159699E+03   -0.14788E-02   -0.14777E-02  2688   0.210E-01  -0.304E-03
CGA:  28    -0.520624485509E+03   -0.13258E-02   -0.13264E-02  2688   0.212E-01  -0.900E-04
CGA:  29    -0.520625857934E+03   -0.13724E-02   -0.13722E-02  2688   0.188E-01   0.298E-04
CGA:  30    -0.520627170354E+03   -0.13124E-02   -0.13124E-02  2688   0.205E-01  -0.536E-05
CGA:  31    -0.520628679319E+03   -0.15090E-02   -0.15106E-02  2688   0.196E-01  -0.121E-03
CGA:  32    -0.520630058985E+03   -0.13797E-02   -0.13824E-02  2688   0.190E-01  -0.278E-03
CGA:  33    -0.520631464419E+03   -0.14054E-02   -0.14102E-02  2688   0.165E-01  -0.360E-03
CGA:  34    -0.520632677065E+03   -0.12126E-02   -0.12156E-02  2688   0.148E-01  -0.250E-03
CGA:  35    -0.520633793949E+03   -0.11169E-02   -0.11182E-02  2688   0.130E-01  -0.112E-03
CGA:  36    -0.520634778314E+03   -0.98437E-03   -0.98397E-03  2688   0.109E-01   0.333E-04
CGA:  37    -0.520635701017E+03   -0.92270E-03   -0.92071E-03  2688   0.975E-02   0.110E-03
CGA:  38    -0.520636467554E+03   -0.76654E-03   -0.76577E-03  2688   0.825E-02   0.801E-04
CGA:  39    -0.520637189347E+03   -0.72179E-03   -0.72117E-03  2688   0.795E-02   0.346E-04
CGA:  40    -0.520637825998E+03   -0.63665E-03   -0.63661E-03  2688   0.635E-02   0.382E-05
CGA:  41    -0.520638377226E+03   -0.55123E-03   -0.55114E-03  2688   0.580E-02   0.544E-05
SDA:  42    -0.520638867791E+03   -0.49056E-03   -0.49009E-03  2688   0.482E-02   0.422E-04
CGA:  43    -0.520639059388E+03   -0.19160E-03   -0.19218E-03  2688   0.203E-02   0.164E-04
CGA:  44    -0.520639551021E+03   -0.49163E-03   -0.47280E-03  2688   0.233E-02   0.117E-03
CGA:  45    -0.520639765703E+03   -0.21468E-03   -0.21468E-03  2688   0.180E-02   0.106E-04
CGA:  46    -0.520639971880E+03   -0.20618E-03   -0.20720E-03  2688   0.200E-02  -0.373E-04
CGA:  47    -0.520640206251E+03   -0.23437E-03   -0.23569E-03  2688   0.257E-02  -0.433E-04
CGA:  48    -0.520640473282E+03   -0.26703E-03   -0.26696E-03  2688   0.190E-02   0.489E-05
CGA:  49    -0.520640752506E+03   -0.27922E-03   -0.27417E-03  2688   0.204E-02   0.102E-03
CGA:  50    -0.520640983967E+03   -0.23146E-03   -0.23061E-03  2688   0.192E-02   0.108E-03
CGA:  51    -0.520641255337E+03   -0.27137E-03   -0.26743E-03  2688   0.168E-02   0.123E-03
CGA:  52    -0.520641494949E+03   -0.23961E-03   -0.23760E-03  2688   0.155E-02   0.673E-04
CGA:  53    -0.520641682238E+03   -0.18729E-03   -0.18695E-03  2688   0.126E-02   0.334E-04
CGA:  54    -0.520641844877E+03   -0.16264E-03   -0.16177E-03  2688   0.905E-03   0.478E-04
CGA:  55    -0.520641973394E+03   -0.12852E-03   -0.12670E-03  2688   0.851E-03   0.700E-04
CGA:  56    -0.520642092652E+03   -0.11926E-03   -0.11786E-03  2688   0.661E-03   0.828E-04
CGA:  57    -0.520642191908E+03   -0.99256E-04   -0.97900E-04  2688   0.593E-03   0.628E-04
CGA:  58    -0.520642293221E+03   -0.10131E-03   -0.99763E-04  2688   0.638E-03   0.407E-04
CGA:  59    -0.520642386227E+03   -0.93006E-04   -0.92525E-04  2688   0.517E-03   0.292E-04
CGA:  60    -0.520642466426E+03   -0.80199E-04   -0.79488E-04  2688   0.441E-03   0.273E-04
CGA:  61    -0.520642529347E+03   -0.62921E-04   -0.62585E-04  2688   0.370E-03   0.302E-04
   1 F= -.52064253E+03 E0= -.52064253E+03  d E =-.356312E-10  mag=    48.0000

VASP's OUTCAR for state S2, positions and forces, with the atoms in the order O O O O O O O O O O O O O O O O O O O O Mn Mn Mn Mn Sb Sb Sb Sb Gd Gd Gd Gd:
 POSITION                                       TOTAL-FORCE (eV/Angst)
 -----------------------------------------------------------------------------------
     -3.54932     -4.85850     -9.48263        -0.001774      0.012325      0.013320
     -0.07695     -2.22425     -4.40386         0.001774      0.012325      0.013320
     -7.17558     -3.04424     -9.48263        -0.001774     -0.012325      0.013320
     -3.70322     -0.40999     -4.40386         0.001774     -0.012325      0.013320
     -2.32064     -2.24372    -10.14245         0.006886     -0.005295      0.006037
     -1.30563     -4.87796     -5.06368        -0.006886     -0.005295      0.006037
     -5.94691     -0.39052    -10.14245         0.006886      0.005295      0.006037
     -4.93190     -3.02477     -5.06368        -0.006886      0.005295      0.006037
     -2.82532     -3.10322     -3.32091         0.002948      0.011184      0.031725
     -4.42722     -2.16527     -8.39968        -0.002948     -0.011184      0.031725
     -6.45159     -4.79951     -3.32091         0.002948     -0.011184      0.031725
     -0.80095     -0.46898     -8.39968        -0.002948      0.011184      0.031725
     -7.16017     -3.24106     -6.88235        -0.007166      0.012027     -0.017046
     -3.71863     -0.60682     -1.80358         0.007166      0.012027     -0.017046
     -3.53391     -4.66167     -6.88235        -0.007166     -0.012027     -0.017046
     -0.09236     -2.02743     -1.80358         0.007166     -0.012027     -0.017046
     -4.81669     -2.84918     -1.09915        -0.005173     -0.019872     -0.016722
     -6.06212     -0.21494     -6.17792         0.005173     -0.019872     -0.016722
     -1.19042     -5.05355     -1.09915        -0.005173      0.019872     -0.016722
     -2.43585     -2.41931     -6.17792         0.005173      0.019872     -0.016722
     -6.65848     -3.93773     -1.36442        -0.004336      0.000236     -0.015015
     -0.59405     -1.33076     -6.44319         0.004336     -0.000236     -0.015015
     -3.03221     -3.96500     -1.36442        -0.004336     -0.000236     -0.015015
     -4.22032     -1.30349     -6.44319         0.004336      0.000236     -0.015015
     -0.49976     -1.29977     -0.00768         0.000969     -0.011964      0.001301
     -6.75278     -3.96872     -5.08645        -0.000969      0.011964      0.001301
     -4.12603     -1.33448     -0.00768         0.000969      0.011964      0.001301
     -3.12651     -3.93401     -5.08645        -0.000969     -0.011964      0.001301
     -5.57900     -4.17482     -8.26364        -0.004663      0.000226     -0.003600
     -1.67354     -1.09367     -3.18486         0.004663     -0.000226     -0.003600
     -1.95273     -3.72792     -8.26364        -0.004663     -0.000226     -0.003600
     -5.29980     -1.54057     -3.18486         0.004663      0.000226     -0.003600
 -----------------------------------------------------------------------------------
    total drift:                                0.000000      0.000000      0.013283
